# A search for the first reaction for S1: KAsPo3

Its self-consistent runs, the preliminary ones and those for corrections included. Energies and band edges depend on the cutoff and k-points, and different programs and functionals share no zero. More runs aren't shown, and the results use them
| Program | Functional | Cutoff (eV) | Cell | Å³/atom | k-points | Energy (eV) | Pressure (GPa) | Largest force (eV/Å) |
| --- | --- | --- | --- | --- | --- | --- | --- | --- |
| VASP | r2scan+rvv10 | 600 | C1O2 | 650.000 | 1 | −25.19197 | −0.000 | 0.0070 |
| VASP | r2scan+rvv10 | 600 | C1O2 | 650.000 | 1 | −25.19197 | −0.000 | 0.0072 |
| VASP | r2scan+rvv10 (spin) | 500 | C4O8 | 17.268 | 4 | −101.83379 |  | 0.3835 |
| VASP | r2scan+rvv10 | 600 | C4O8 | 13.412 | 4 | −102.13508 | −0.073 | 0.0234 |
| VASP | r2scan+rvv10 | 600 | C4O8 | 13.446 | 4 | −102.13466 | −0.009 | 0.0006 |
| VASP | r2scan+rvv10 | 600 | C4O8 | 13.446 | 15 | −102.13500 | −0.185 | 0.0004 |
| VASP | r2scan+rvv10 (spin) | 500 | C4O8 | 14.733 | 6 | −102.00402 |  | 0.3249 |
| VASP | r2scan+rvv10 | 600 | C4O8 | 13.441 | 4 | −102.13432 | −0.039 | 0.0099 |
| VASP | r2scan+rvv10 | 600 | C4O8 | 13.441 | 15 | −102.13514 | −0.208 | 0.0097 |
| VASP | r2scan+rvv10 (spin) | 500 | C2O4 | 14.759 | 18 | −50.96311 |  | 0.3321 |
| VASP | r2scan+rvv10 | 600 | C2O4 | 13.429 | 15 | −51.01568 | −0.078 | 0.0307 |
| VASP | r2scan+rvv10 | 600 | C2O4 | 13.429 | 60 | −51.01582 | −0.232 | 0.0301 |
| VASP | r2scan+rvv10 (spin) | 500 | K8C4O12 | 15.698 | 9 | −220.69154 |  | 0.1273 |
| VASP | r2scan+rvv10 | 600 | K8C4O12 | 14.992 | 6 | −220.81850 | 0.070 | 0.0167 |
| VASP | r2scan+rvv10 | 600 | K8C4O12 | 14.992 | 24 | −220.81912 | −0.025 | 0.0168 |
| VASP | r2scan+rvv10 (spin) | 500 | K2Po6As2 | 46.020 | 7 | −400.02011 |  | 0.1887 |
| VASP | r2scan+rvv10 | 600 | K2Po6As2 | 40.592 | 6 | −400.19285 | 0.002 | 0.0478 |
| VASP | r2scan+rvv10 | 600 | K2Po6As2 | 40.441 | 6 | −400.19555 | 0.017 | 0.0174 |
| VASP | r2scan+rvv10 | 600 | K2Po6As2 | 40.483 | 7 | −400.48524 | −0.053 | 0.0113 |
| VASP | r2scan+rvv10 | 600 | K2Po6As2 | 41.404 | 7 | −400.26309 | −0.007 | 0.0199 |
| VASP | r2scan+rvv10 | 600 | K2Po6As2 | 40.372 | 7 | −400.48749 | 0.017 | 0.0195 |
| VASP | r2scan+rvv10 | 600 | K2Po6As2 | 39.106 | 20 | −400.56312 | −0.024 | 0.0226 |
| VASP | r2scan+rvv10 | 600 | K2Po6As2 | 39.106 | 22 | −400.64998 | −0.063 | 0.1424 |
| VASP | r2scan+rvv10 | 600 | K2Po6As2 | 39.103 | 22 | −400.68605 | 0.005 | 0.0070 |
